# A pull to the peak of the stress for F1-1: Sc2SnI8

Its self-consistent runs, the preliminary ones and those for corrections included. Energies and band edges depend on the cutoff and k-points, and different programs and functionals share no zero. A gap that is reported also takes in k-points off these meshes
| Program | Functional | Cutoff (eV) | Cell | Å³/atom | k-points | Energy (eV) | Band edges on its mesh (eV) | Pressure (GPa) | Largest force (eV/Å) |
| --- | --- | --- | --- | --- | --- | --- | --- | --- | --- |
| Our DFT code | r2scan+rvv10 | 500 | Sc4Sn2I16 | 38.980 | 7 | −141073.82930 | 5.1714 7.1341 | −0.000 | 0.0018 |
| Our DFT code | r2scan+rvv10 | 500 | Sc4Sn2I16 | 38.980 | 31 | −141073.82875 | 5.2318 7.1225 | 0.000 | 0.0019 |
| Our DFT code | r2scan+rvv10 | 500 | Sc4Sn2I16 | 39.150 | 13 | −141073.82047 | 5.1421 7.0783 | −0.091 | 0.0011 |
| Our DFT code | r2scan+rvv10 | 500 | Sc4Sn2I16 | 39.543 | 13 | −141073.81326 | 5.0013 6.9688 | −0.239 | 0.0012 |
| Our DFT code | r2scan+rvv10 | 500 | Sc4Sn2I16 | 39.543 | 13 | −141073.81556 | 5.0208 6.9619 | −0.192 | 0.0009 |
| Our DFT code | r2scan+rvv10 | 500 | Sc4Sn2I16 | 39.148 | 13 | −141073.81924 | 5.1482 7.0783 | −0.078 | 0.0007 |
| Our DFT code | r2scan+rvv10 | 500 | Sc4Sn2I16 | 39.148 | 13 | −141073.81658 | 5.1381 7.0790 | −0.087 | 0.0015 |
| Our DFT code | r2scan+rvv10 | 500 | Sc4Sn2I16 | 39.148 | 13 | −141073.81606 | 5.1379 7.0801 | −0.090 | 0.0013 |
| Our DFT code | r2scan+rvv10 | 500 | Sc4Sn2I16 | 39.178 | 13 | −141073.82084 | 5.1327 7.0704 | −0.100 | 0.0013 |
| Our DFT code | r2scan+rvv10 | 500 | Sc4Sn2I16 | 39.751 | 13 | −141073.71040 | 4.9038 6.9225 | −0.338 | 0.0026 |
| Our DFT code | r2scan+rvv10 | 500 | Sc4Sn2I16 | 39.798 | 13 | −141073.71056 | 4.8878 6.9095 | −0.354 | 0.0009 |
| Our DFT code | r2scan+rvv10 | 500 | Sc4Sn2I16 | 40.577 | 13 | −141073.41534 | 4.5731 6.7179 | −0.513 | 0.0006 |
| Our DFT code | r2scan+rvv10 | 500 | Sc4Sn2I16 | 40.708 | 13 | −141073.41644 | 4.5282 6.6836 | −0.547 | 0.0016 |
| Our DFT code | r2scan+rvv10 | 500 | Sc4Sn2I16 | 41.572 | 13 | −141073.12625 | 4.2136 6.4756 | −0.263 | 0.0007 |
| Our DFT code | r2scan+rvv10 | 500 | Sc4Sn2I16 | 41.864 | 13 | −141073.22637 | 4.1289 6.3854 | −0.379 | 0.0002 |
| Our DFT code | r2scan+rvv10 | 500 | Sc4Sn2I16 | 41.909 | 13 | −141073.32333 | 4.1219 6.3625 | −0.466 | 0.0007 |
| Our DFT code | r2scan+rvv10 | 500 | Sc4Sn2I16 | 40.842 | 13 | −141073.37674 | 4.4356 6.6274 | −0.209 | 0.0017 |
| Our DFT code | r2scan+rvv10 | 500 | Sc4Sn2I16 | 40.830 | 13 | −141073.37915 | 4.4366 6.6306 | −0.217 | 0.0006 |
| Our DFT code | r2scan+rvv10 | 500 | Sc4Sn2I16 | 40.737 | 13 | −141073.37944 | 4.4646 6.6548 | −0.191 | 0.0020 |
| Our DFT code | r2scan+rvv10 | 500 | Sc4Sn2I16 | 40.258 | 13 | −141073.57876 | 4.7082 6.7933 | −0.488 | 0.0008 |
| Our DFT code | r2scan+rvv10 | 500 | Sc4Sn2I16 | 40.232 | 13 | −141073.57881 | 4.7169 6.8003 | −0.479 | 0.0008 |
| Our DFT code | r2scan+rvv10 | 500 | Sc4Sn2I16 | 41.145 | 13 | −141073.25206 | 4.3524 6.5798 | −0.438 | 0.0005 |
| Our DFT code | r2scan+rvv10 | 500 | Sc4Sn2I16 | 41.290 | 13 | −141073.26015 | 4.3029 6.5423 | −0.420 | 0.0003 |
| Our DFT code | r2scan+rvv10 | 500 | Sc4Sn2I16 | 41.461 | 13 | −141073.34930 | 4.2533 6.4738 | −0.380 | 0.0006 |
| Our DFT code | r2scan+rvv10 | 500 | Sc4Sn2I16 | 41.552 | 13 | −141073.39083 | 4.2269 6.4437 | −0.456 | 0.0015 |
| Our DFT code | r2scan+rvv10 | 500 | Sc4Sn2I16 | 40.945 | 13 | −141073.42016 | 4.4030 6.5953 | −0.293 | 0.0029 |
| Our DFT code | r2scan+rvv10 | 500 | Sc4Sn2I16 | 40.308 | 13 | −141073.42914 | 4.5921 6.7624 | −0.116 | 0.0021 |
| Our DFT code | r2scan+rvv10 | 500 | Sc4Sn2I16 | 40.374 | 13 | −141073.42926 | 4.5715 6.7453 | −0.136 | 0.0007 |
| Our DFT code | r2scan+rvv10 | 500 | Sc4Sn2I16 | 40.387 | 13 | −141073.42931 | 4.5672 6.7423 | −0.140 | 0.0017 |
| Our DFT code | r2scan+rvv10 | 500 | Sc4Sn2I16 | 40.471 | 13 | −141073.50021 | 4.6233 6.7412 | −0.527 | 0.0019 |
| Our DFT code | r2scan+rvv10 | 500 | Sc4Sn2I16 | 40.941 | 13 | −141073.33170 | 4.4337 6.6280 | −0.524 | 0.0009 |
| Our DFT code | r2scan+rvv10 | 500 | Sc4Sn2I16 | 40.987 | 13 | −141073.33215 | 4.4173 6.6161 | −0.531 | 0.0011 |
